# Phonons of S134 in DFT: LiPa2Cr6CuO24

Calculated with VASP (r²SCAN+rVV10) and phonopy.

## The displacements

| Run | Atom | Displacement (Å) | Energy above the undisplaced cell (meV) | Restoring force over displacement (eV/Å²) | Electronic steps |
| --- | --- | --- | --- | --- | --- |
| 1 | Li 1 | 0.0086 −0.0180 0.0004 | 0.36 | 2.249 | 19 |
| 2 | Li 1 | 0.0026 0.0093 −0.0175 | 0.65 | 2.642 | 16 |
| 3 | Li 1 | 0.0109 0.0062 0.0156 | 0.43 | 2.865 | 16 |
| 4 | O 3 | 0.0086 −0.0180 0.0004 | 1.06 | 7.644 | 17 |
| 5 | O 3 | 0.0026 0.0093 −0.0175 | 3.61 | 16.496 | 16 |
| 6 | O 3 | 0.0109 0.0062 0.0156 | 1.77 | 10.284 | 19 |
| 7 | O 5 | 0.0086 −0.0180 0.0004 | 4.64 | 23.366 | 23 |
| 8 | O 5 | 0.0026 0.0093 −0.0175 | 8.22 | 42.344 | 18 |
| 9 | O 5 | 0.0109 0.0062 0.0156 | 2.35 | 11.310 | 40 |
| 10 | O 7 | 0.0086 −0.0180 0.0004 | 4.12 | 21.240 | 18 |
| 11 | O 7 | 0.0026 0.0093 −0.0175 | 7.29 | 34.999 | 16 |
| 12 | O 7 | 0.0109 0.0062 0.0156 | 2.15 | 11.568 | 52 |
| 13 | O 9 | 0.0086 −0.0180 0.0004 | 2.02 | 10.346 | 18 |
| 14 | O 9 | 0.0026 0.0093 −0.0175 | 3.43 | 17.126 | 19 |
| 15 | O 9 | 0.0109 0.0062 0.0156 | 1.89 | 9.729 | 18 |
| 16 | O 11 | 0.0086 −0.0180 0.0004 | 4.07 | 19.493 | 18 |
| 17 | O 11 | 0.0026 0.0093 −0.0175 | 1.14 | 6.347 | 16 |
| 18 | O 11 | 0.0109 0.0062 0.0156 | 6.71 | 33.837 | 19 |
| 19 | O 13 | 0.0086 −0.0180 0.0004 | 3.62 | 18.751 | 17 |
| 20 | O 13 | 0.0026 0.0093 −0.0175 | 1.52 | 7.558 | 16 |
| 21 | O 13 | 0.0109 0.0062 0.0156 | 5.67 | 28.326 | 15 |
| 22 | O 15 | 0.0086 −0.0180 0.0004 | 2.00 | 10.179 | 17 |
| 23 | O 15 | 0.0026 0.0093 −0.0175 | 7.66 | 39.123 | 18 |
| 24 | O 15 | 0.0109 0.0062 0.0156 | 4.37 | 21.853 | 19 |
| 25 | O 17 | 0.0086 −0.0180 0.0004 | 1.98 | 9.982 | 28 |
| 26 | O 17 | 0.0026 0.0093 −0.0175 | 7.09 | 34.067 | 16 |
| 27 | O 17 | 0.0109 0.0062 0.0156 | 4.21 | 21.801 | 18 |
| 28 | O 19 | 0.0086 −0.0180 0.0004 | 3.19 | 15.729 | 16 |
| 29 | O 19 | 0.0026 0.0093 −0.0175 | 1.58 | 8.578 | 17 |
| 30 | O 19 | 0.0109 0.0062 0.0156 | 4.14 | 20.846 | 18 |
| 31 | O 21 | 0.0086 −0.0180 0.0004 | 3.90 | 19.991 | 21 |
| 32 | O 21 | 0.0026 0.0093 −0.0175 | 1.49 | 7.910 | 15 |
| 33 | O 21 | 0.0109 0.0062 0.0156 | 3.41 | 16.515 | 19 |
| 34 | O 23 | 0.0086 −0.0180 0.0004 | 3.65 | 17.780 | 16 |
| 35 | O 23 | 0.0026 0.0093 −0.0175 | 1.58 | 7.788 | 16 |
| 36 | O 23 | 0.0109 0.0062 0.0156 | 2.90 | 15.014 | 18 |
| 37 | O 25 | 0.0086 −0.0180 0.0004 | 3.68 | 17.360 | 40 |
| 38 | O 25 | 0.0026 0.0093 −0.0175 | 1.55 | 8.545 | 18 |
| 39 | O 25 | 0.0109 0.0062 0.0156 | 3.99 | 20.074 | 16 |
| 40 | O 27 | 0.0086 −0.0180 0.0004 | 0.84 | 4.612 | 24 |
| 41 | O 27 | 0.0026 0.0093 −0.0175 | 2.62 | 13.579 | 17 |
| 42 | O 27 | 0.0109 0.0062 0.0156 | 2.09 | 10.091 | 16 |
| 43 | O 29 | 0.0086 −0.0180 0.0004 | 6.02 | 30.712 | 16 |
| 44 | O 29 | 0.0026 0.0093 −0.0175 | 1.41 | 5.581 | 19 |
| 45 | O 29 | 0.0109 0.0062 0.0156 | 1.91 | 7.933 | 16 |
| 46 | O 31 | 0.0086 −0.0180 0.0004 | 1.72 | 8.165 | 18 |
| 47 | O 31 | 0.0026 0.0093 −0.0175 | 1.20 | 7.297 | 15 |
| 48 | O 31 | 0.0109 0.0062 0.0156 | 6.42 | 27.856 | 17 |
| 49 | O 33 | 0.0086 −0.0180 0.0004 | 1.70 | 9.476 | 18 |
| 50 | O 33 | 0.0026 0.0093 −0.0175 | 3.01 | 15.047 | 16 |
| 51 | O 33 | 0.0109 0.0062 0.0156 | 0.68 | 4.965 | 17 |
| 52 | O 35 | 0.0086 −0.0180 0.0004 | 2.42 | 11.385 | 18 |
| 53 | O 35 | 0.0026 0.0093 −0.0175 | 4.91 | 24.871 | 16 |
| 54 | O 35 | 0.0109 0.0062 0.0156 | 3.39 | 16.454 | 19 |
| 55 | O 37 | 0.0086 −0.0180 0.0004 | 6.03 | 29.532 | 41 |
| 56 | O 37 | 0.0026 0.0093 −0.0175 | 1.31 | 6.196 | 16 |
| 57 | O 37 | 0.0109 0.0062 0.0156 | 1.16 | 5.943 | 18 |
| 58 | O 39 | 0.0086 −0.0180 0.0004 | 0.97 | 4.714 | 18 |
| 59 | O 39 | 0.0026 0.0093 −0.0175 | 2.47 | 14.324 | 17 |
| 60 | O 39 | 0.0109 0.0062 0.0156 | 1.94 | 10.679 | 18 |
| 61 | O 41 | 0.0086 −0.0180 0.0004 | 5.07 | 25.878 | 16 |
| 62 | O 41 | 0.0026 0.0093 −0.0175 | 1.24 | 5.886 | 16 |
| 63 | O 41 | 0.0109 0.0062 0.0156 | 1.08 | 6.056 | 19 |
| 64 | O 43 | 0.0086 −0.0180 0.0004 | 2.07 | 9.811 | 19 |
| 65 | O 43 | 0.0026 0.0093 −0.0175 | 3.14 | 16.145 | 17 |
| 66 | O 43 | 0.0109 0.0062 0.0156 | 1.39 | 5.197 | 19 |
| 67 | O 45 | 0.0086 −0.0180 0.0004 | 2.18 | 11.342 | 19 |
| 68 | O 45 | 0.0026 0.0093 −0.0175 | 5.42 | 26.840 | 19 |
| 69 | O 45 | 0.0109 0.0062 0.0156 | 2.75 | 14.817 | 24 |
| 70 | O 47 | 0.0086 −0.0180 0.0004 | 6.03 | 28.541 | 16 |
| 71 | O 47 | 0.0026 0.0093 −0.0175 | 0.92 | 5.195 | 19 |
| 72 | O 47 | 0.0109 0.0062 0.0156 | 1.84 | 9.133 | 36 |
| 73 | O 49 | 0.0086 −0.0180 0.0004 | 1.37 | 7.614 | 18 |
| 74 | O 49 | 0.0026 0.0093 −0.0175 | 1.62 | 6.834 | 20 |
| 75 | O 49 | 0.0109 0.0062 0.0156 | 4.54 | 25.552 | 19 |
| 76 | Cr 51 | 0.0086 −0.0180 0.0004 | 11.83 | 60.002 | 16 |
| 77 | Cr 51 | 0.0026 0.0093 −0.0175 | 13.31 | 64.546 | 19 |
| 78 | Cr 51 | 0.0109 0.0062 0.0156 | 10.54 | 58.578 | 17 |
| 79 | Cr 53 | 0.0086 −0.0180 0.0004 | 11.25 | 55.042 | 18 |
| 80 | Cr 53 | 0.0026 0.0093 −0.0175 | 12.38 | 63.240 | 18 |
| 81 | Cr 53 | 0.0109 0.0062 0.0156 | 12.42 | 57.719 | 16 |
| 82 | Cr 55 | 0.0086 −0.0180 0.0004 | 12.42 | 62.954 | 16 |
| 83 | Cr 55 | 0.0026 0.0093 −0.0175 | 11.15 | 56.169 | 16 |
| 84 | Cr 55 | 0.0109 0.0062 0.0156 | 11.08 | 55.480 | 18 |
| 85 | Cr 57 | 0.0086 −0.0180 0.0004 | 11.78 | 59.957 | 16 |
| 86 | Cr 57 | 0.0026 0.0093 −0.0175 | 12.67 | 59.980 | 19 |
| 87 | Cr 57 | 0.0109 0.0062 0.0156 | 13.38 | 66.255 | 21 |
| 88 | Cr 59 | 0.0086 −0.0180 0.0004 | 11.93 | 59.799 | 18 |
| 89 | Cr 59 | 0.0026 0.0093 −0.0175 | 11.95 | 61.083 | 16 |
| 90 | Cr 59 | 0.0109 0.0062 0.0156 | 13.00 | 64.078 | 19 |
| 91 | Cr 61 | 0.0086 −0.0180 0.0004 | 12.29 | 59.194 | 20 |
| 92 | Cr 61 | 0.0026 0.0093 −0.0175 | 10.34 | 53.629 | 19 |
| 93 | Cr 61 | 0.0109 0.0062 0.0156 | 10.86 | 53.711 | 17 |
| 94 | Cu 63 | 0.0086 −0.0180 0.0004 | 1.90 | 9.185 | 20 |
| 95 | Cu 63 | 0.0026 0.0093 −0.0175 | 1.32 | 7.466 | 16 |
| 96 | Cu 63 | 0.0109 0.0062 0.0156 | 1.27 | 5.651 | 18 |
| 97 | Pa 65 | 0.0086 −0.0180 0.0004 | 3.58 | 17.927 | 19 |
| 98 | Pa 65 | 0.0026 0.0093 −0.0175 | 3.23 | 15.690 | 19 |
| 99 | Pa 65 | 0.0109 0.0062 0.0156 | 3.25 | 17.064 | 16 |
| 100 | Pa 67 | 0.0086 −0.0180 0.0004 | 3.41 | 17.278 | 17 |
| 101 | Pa 67 | 0.0026 0.0093 −0.0175 | 2.96 | 15.251 | 16 |
| 102 | Pa 67 | 0.0109 0.0062 0.0156 | 3.28 | 16.967 | 19 |
| 103 | Li 1 | −0.0086 0.0180 −0.0004 | 0.56 | 3.740 | 18 |
| 104 | Li 1 | −0.0026 −0.0093 0.0175 | 0.40 | 2.432 | 16 |
| 105 | Li 1 | −0.0109 −0.0062 −0.0156 | 0.31 | 2.406 | 18 |
| 106 | O 3 | −0.0086 0.0180 −0.0004 | 2.06 | 7.933 | 18 |
| 107 | O 3 | −0.0026 −0.0093 0.0175 | 3.10 | 17.067 | 18 |
| 108 | O 3 | −0.0109 −0.0062 −0.0156 | 2.30 | 10.183 | 19 |
| 109 | O 5 | −0.0086 0.0180 −0.0004 | 4.90 | 24.477 | 17 |
| 110 | O 5 | −0.0026 −0.0093 0.0175 | 7.95 | 38.624 | 18 |
| 111 | O 5 | −0.0109 −0.0062 −0.0156 | 2.10 | 11.040 | 40 |
| 112 | O 7 | −0.0086 0.0180 −0.0004 | 4.18 | 20.460 | 32 |
| 113 | O 7 | −0.0026 −0.0093 0.0175 | 7.34 | 38.255 | 18 |
| 114 | O 7 | −0.0109 −0.0062 −0.0156 | 2.54 | 12.233 | 18 |
| 115 | O 9 | −0.0086 0.0180 −0.0004 | 1.97 | 9.766 | 18 |
| 116 | O 9 | −0.0026 −0.0093 0.0175 | 3.29 | 16.585 | 19 |
| 117 | O 9 | −0.0109 −0.0062 −0.0156 | 2.01 | 9.889 | 16 |
| 118 | O 11 | −0.0086 0.0180 −0.0004 | 3.81 | 20.055 | 21 |
| 119 | O 11 | −0.0026 −0.0093 0.0175 | 1.35 | 6.091 | 17 |
| 120 | O 11 | −0.0109 −0.0062 −0.0156 | 6.32 | 31.435 | 15 |
| 121 | O 13 | −0.0086 0.0180 −0.0004 | 3.76 | 18.273 | 18 |
| 122 | O 13 | −0.0026 −0.0093 0.0175 | 1.57 | 7.990 | 19 |
| 123 | O 13 | −0.0109 −0.0062 −0.0156 | 6.06 | 30.334 | 18 |
| 124 | O 15 | −0.0086 0.0180 −0.0004 | 2.03 | 10.078 | 16 |
| 125 | O 15 | −0.0026 −0.0093 0.0175 | 7.23 | 35.506 | 20 |
| 126 | O 15 | −0.0109 −0.0062 −0.0156 | 4.57 | 22.957 | 19 |
| 127 | O 17 | −0.0086 0.0180 −0.0004 | 1.99 | 10.013 | 21 |
| 128 | O 17 | −0.0026 −0.0093 0.0175 | 7.21 | 37.676 | 27 |
| 129 | O 17 | −0.0109 −0.0062 −0.0156 | 4.30 | 20.787 | 16 |
| 130 | O 19 | −0.0086 0.0180 −0.0004 | 3.21 | 16.299 | 16 |
| 131 | O 19 | −0.0026 −0.0093 0.0175 | 1.78 | 8.353 | 40 |
| 132 | O 19 | −0.0109 −0.0062 −0.0156 | 3.93 | 19.616 | 21 |
| 133 | O 21 | −0.0086 0.0180 −0.0004 | 3.83 | 18.823 | 18 |
| 134 | O 21 | −0.0026 −0.0093 0.0175 | 1.64 | 7.848 | 18 |
| 135 | O 21 | −0.0109 −0.0062 −0.0156 | 3.31 | 17.228 | 23 |
| 136 | O 23 | −0.0086 0.0180 −0.0004 | 3.69 | 19.003 | 19 |
| 137 | O 23 | −0.0026 −0.0093 0.0175 | 1.54 | 7.883 | 16 |
| 138 | O 23 | −0.0109 −0.0062 −0.0156 | 2.97 | 14.454 | 19 |
| 139 | O 25 | −0.0086 0.0180 −0.0004 | 3.12 | 16.760 | 40 |
| 140 | O 25 | −0.0026 −0.0093 0.0175 | 1.90 | 8.806 | 16 |
| 141 | O 25 | −0.0109 −0.0062 −0.0156 | 4.26 | 21.184 | 17 |
| 142 | O 27 | −0.0086 0.0180 −0.0004 | 1.00 | 4.629 | 19 |
| 143 | O 27 | −0.0026 −0.0093 0.0175 | 2.72 | 13.192 | 16 |
| 144 | O 27 | −0.0109 −0.0062 −0.0156 | 1.99 | 10.371 | 18 |
| 145 | O 29 | −0.0086 0.0180 −0.0004 | 5.98 | 29.381 | 19 |
| 146 | O 29 | −0.0026 −0.0093 0.0175 | 0.78 | 5.492 | 20 |
| 147 | O 29 | −0.0109 −0.0062 −0.0156 | 1.26 | 8.053 | 30 |
| 148 | O 31 | −0.0086 0.0180 −0.0004 | 1.56 | 8.297 | 17 |
| 149 | O 31 | −0.0026 −0.0093 0.0175 | 1.71 | 7.156 | 19 |
| 150 | O 31 | −0.0109 −0.0062 −0.0156 | 4.33 | 25.961 | 18 |
| 151 | O 33 | −0.0086 0.0180 −0.0004 | 2.08 | 9.519 | 16 |
| 152 | O 33 | −0.0026 −0.0093 0.0175 | 2.88 | 14.508 | 18 |
| 153 | O 33 | −0.0109 −0.0062 −0.0156 | 1.28 | 4.869 | 17 |
| 154 | O 35 | −0.0086 0.0180 −0.0004 | 2.15 | 11.576 | 19 |
| 155 | O 35 | −0.0026 −0.0093 0.0175 | 5.52 | 27.370 | 18 |
| 156 | O 35 | −0.0109 −0.0062 −0.0156 | 3.02 | 15.691 | 19 |
| 157 | O 37 | −0.0086 0.0180 −0.0004 | 5.30 | 27.381 | 18 |
| 158 | O 37 | −0.0026 −0.0093 0.0175 | 1.11 | 6.077 | 16 |
| 159 | O 37 | −0.0109 −0.0062 −0.0156 | 1.23 | 6.092 | 17 |
| 160 | O 39 | −0.0086 0.0180 −0.0004 | 0.91 | 4.735 | 16 |
| 161 | O 39 | −0.0026 −0.0093 0.0175 | 3.32 | 14.749 | 20 |
| 162 | O 39 | −0.0109 −0.0062 −0.0156 | 2.26 | 10.404 | 16 |
| 163 | O 41 | −0.0086 0.0180 −0.0004 | 5.68 | 28.046 | 57 |
| 164 | O 41 | −0.0026 −0.0093 0.0175 | 1.09 | 6.010 | 18 |
| 165 | O 41 | −0.0109 −0.0062 −0.0156 | 1.29 | 5.900 | 20 |
| 166 | O 43 | −0.0086 0.0180 −0.0004 | 1.77 | 9.737 | 26 |
| 167 | O 43 | −0.0026 −0.0093 0.0175 | 3.43 | 16.771 | 16 |
| 168 | O 43 | −0.0109 −0.0062 −0.0156 | 0.70 | 5.305 | 19 |
| 169 | O 45 | −0.0086 0.0180 −0.0004 | 2.30 | 11.183 | 22 |
| 170 | O 45 | −0.0026 −0.0093 0.0175 | 4.80 | 24.370 | 15 |
| 171 | O 45 | −0.0109 −0.0062 −0.0156 | 3.28 | 15.503 | 21 |
| 172 | O 47 | −0.0086 0.0180 −0.0004 | 5.69 | 30.155 | 18 |
| 173 | O 47 | −0.0026 −0.0093 0.0175 | 1.13 | 5.261 | 27 |
| 174 | O 47 | −0.0109 −0.0062 −0.0156 | 1.74 | 8.943 | 18 |
| 175 | O 49 | −0.0086 0.0180 −0.0004 | 1.64 | 7.474 | 16 |
| 176 | O 49 | −0.0026 −0.0093 0.0175 | 1.13 | 6.996 | 19 |
| 177 | O 49 | −0.0109 −0.0062 −0.0156 | 6.07 | 27.631 | 18 |
| 178 | Cr 51 | −0.0086 0.0180 −0.0004 | 12.15 | 59.996 | 19 |
| 179 | Cr 51 | −0.0026 −0.0093 0.0175 | 13.17 | 67.978 | 17 |
| 180 | Cr 51 | −0.0109 −0.0062 −0.0156 | 13.14 | 59.846 | 16 |
| 181 | Cr 53 | −0.0086 0.0180 −0.0004 | 10.67 | 54.680 | 18 |
| 182 | Cr 53 | −0.0026 −0.0093 0.0175 | 12.20 | 59.769 | 18 |
| 183 | Cr 53 | −0.0109 −0.0062 −0.0156 | 10.37 | 56.340 | 22 |
| 184 | Cr 55 | −0.0086 0.0180 −0.0004 | 12.51 | 61.729 | 16 |
| 185 | Cr 55 | −0.0026 −0.0093 0.0175 | 10.80 | 53.665 | 18 |
| 186 | Cr 55 | −0.0109 −0.0062 −0.0156 | 10.99 | 54.950 | 16 |
| 187 | Cr 57 | −0.0086 0.0180 −0.0004 | 12.62 | 62.155 | 17 |
| 188 | Cr 57 | −0.0026 −0.0093 0.0175 | 12.06 | 63.773 | 19 |
| 189 | Cr 57 | −0.0109 −0.0062 −0.0156 | 13.35 | 67.472 | 17 |
| 190 | Cr 59 | −0.0086 0.0180 −0.0004 | 11.53 | 57.641 | 93 |
| 191 | Cr 59 | −0.0026 −0.0093 0.0175 | 11.71 | 57.322 | 16 |
| 192 | Cr 59 | −0.0109 −0.0062 −0.0156 | 12.39 | 63.032 | 17 |
| 193 | Cr 61 | −0.0086 0.0180 −0.0004 | 11.65 | 60.584 | 19 |
| 194 | Cr 61 | −0.0026 −0.0093 0.0175 | 11.61 | 56.190 | 16 |
| 195 | Cr 61 | −0.0109 −0.0062 −0.0156 | 10.74 | 54.379 | 19 |
| 196 | Cu 63 | −0.0086 0.0180 −0.0004 | 1.70 | 8.913 | 17 |
| 197 | Cu 63 | −0.0026 −0.0093 0.0175 | 1.62 | 7.308 | 19 |
| 198 | Cu 63 | −0.0109 −0.0062 −0.0156 | 0.95 | 5.516 | 17 |
| 199 | Pa 65 | −0.0086 0.0180 −0.0004 | 3.55 | 17.822 | 16 |
| 200 | Pa 65 | −0.0026 −0.0093 0.0175 | 2.93 | 15.200 | 16 |
| 201 | Pa 65 | −0.0109 −0.0062 −0.0156 | 3.67 | 17.667 | 18 |
| 202 | Pa 67 | −0.0086 0.0180 −0.0004 | 3.49 | 17.351 | 17 |
| 203 | Pa 67 | −0.0026 −0.0093 0.0175 | 3.21 | 15.701 | 32 |
| 204 | Pa 67 | −0.0109 −0.0062 −0.0156 | 3.35 | 16.348 | 18 |

## The run that the report quotes

```
DAV:  13    -0.959405006411E+03   -0.48112E-04   -0.28400E-04 10600   0.109E-01    0.617E-02
DAV:  14    -0.959405033496E+03   -0.27085E-04   -0.13161E-04  9392   0.670E-02    0.263E-02
DAV:  15    -0.959405057921E+03   -0.24424E-04   -0.73253E-05  9016   0.448E-02    0.163E-02
DAV:  16    -0.959405061636E+03   -0.37148E-05   -0.18881E-05  7160   0.259E-02    0.126E-02
DAV:  17    -0.959405074008E+03   -0.12372E-04   -0.75788E-06  5600   0.201E-02    0.678E-03
DAV:  18    -0.959405076449E+03   -0.24416E-05   -0.29791E-06  4728   0.161E-02    0.530E-03
DAV:  19    -0.959405077290E+03   -0.84046E-06   -0.16815E-06  4672   0.123E-02
   1 F= -.95940508E+03 E0= -.95940508E+03  d E =-.113773E-11
```

```
  FREE ENERGIE OF THE ION-ELECTRON SYSTEM (eV)
  ---------------------------------------------------
  free  energy   TOTEN  =      -959.40507729 eV

  energy  without entropy=     -959.40507729  energy(sigma->0) =     -959.40507729
 POSITION                                       TOTAL-FORCE (eV/Angst)
 -----------------------------------------------------------------------------------
     10.53354      0.04892     -0.76170         0.001029      0.008230      0.004180
      4.76922      0.34626     -0.48291        -0.000222      0.015315      0.012379
      6.91185      6.95680     -0.51890         0.018008     -0.012901      0.008032
      5.38572     -1.63740     -0.02515         0.016295     -0.014843      0.008576
      9.12985     -5.30880      6.52719         0.002469     -0.009114      0.002341
      4.71883     -0.11892     -2.46686         0.002110     -0.001892     -0.000084
      7.24734     -0.45103      1.91185         0.001493     -0.007707      0.014105
      2.83632      4.73886     -7.08220         0.002308     -0.005249      0.013642
      6.65756      1.06133     -0.44815        -0.005700     -0.003917     -0.000010
      5.13143     -7.53287      0.04560        -0.013025     -0.008204      0.002637
     10.03777      0.02260      1.26681        -0.001813      0.005067     -0.011250
      4.27345      0.31994      1.54560         0.014328      0.043643      0.165502
      7.66950     -0.85356     -1.98326         0.007197     -0.004962     -0.004202
      1.90518     -0.55622     -1.70447         0.006773     -0.005212     -0.002519
      4.63258     -2.69168     -4.75311         0.003809     -0.002548      0.004030
      4.80541      1.00997      4.02598         0.089825     -0.250210      0.677971
      7.16382     -1.50960     -4.50643        -0.002168     -0.005550      0.018314
      7.33665      2.19205      4.27266        -0.001378     -0.009174      0.024013
      4.20407     -3.94155     -0.74970         0.003296      0.002288     -0.006830
      5.73020      4.65265     -1.24345         0.004765     -0.001852     -0.018317
      9.17764     -2.68189      6.09191         0.000764     -0.000963     -0.005752
      4.76662      2.50800     -2.90214         0.005830      0.008146     -0.006492
      7.22520     -3.06555      2.42237         0.001854      0.013297      0.005193
      2.81418      2.12434     -6.57168         0.006593      0.019228      0.004409
      6.23801     -5.17747      0.75262        -0.003246      0.015391     -0.005204
      7.76414      3.41673      0.25887         0.004632      0.008148     -0.015645
      6.21017      0.78754      6.28756        -0.021688     -0.013500     -0.013952
      6.03734     -2.91411     -2.49153         0.006936     -0.000574     -0.005782
      8.57398     -2.27149      0.12747        -0.028517     -0.016077      0.004422
      2.80965     -1.97415      0.40626        -0.027923     -0.017437      0.004315
      7.48186     -4.28819      4.74034        -0.035053     -0.012105     -0.025207
      3.07084      0.90169     -4.25371        -0.030377     -0.012412     -0.023161
      6.16385     -1.34130      4.20737        -0.000031      0.014331      0.017871
      5.99102     -5.04294     -4.57172         0.024974     -0.000757      0.001418
      7.43086      2.83349     -2.39607        -0.014056      0.014047     -0.019777
      5.90473     -5.76070     -1.90232        -0.009888      0.009497     -0.014445
      3.30391      2.62058      2.50162         0.053691     -0.085200      0.080976
      3.13108     -1.08106     -6.27747         0.000305     -0.000966      0.005425
      5.93943      2.35885      1.98685        -0.171824     -0.111415      0.164591
      5.76660     -1.34280     -6.79224         0.025622      0.013236     -0.011665
      2.91810     -2.83541     -2.71023         0.004716     -0.004346      0.005266
      4.44423      5.75878     -3.20398         0.033520     -0.018629     -0.007591
      5.92925      4.51090      4.04241        -0.027408      0.000861      0.003447
      5.75642      0.80925     -4.73668        -0.019131     -0.001750     -0.007272
      6.07522      5.21858      1.41715         0.001438      0.013918     -0.005262
      4.54909     -3.37562      1.91089         0.005839      0.000869      0.008747
      9.20760      1.51837     -0.89196         0.000561      0.002500     -0.001651
      3.44328      1.81571     -0.61317        -0.014848      0.007834     -0.007332
      8.87602     -1.40496      3.78443         0.021515      0.004425      0.019404
      4.46500      3.78492     -5.20961         0.048733      0.016896      0.030702
      8.97747     -4.19207      5.40215         0.056977      0.027096      0.025744
      4.56645      0.99782     -3.59189         0.050624      0.012454      0.032278
      7.39341     -1.53501      3.10016        -0.034617     -0.015670     -0.037390
      2.98239      3.65488     -5.89389        -0.072925     -0.019763     -0.032586
      7.76449      2.19878     -0.87410         0.000584     -0.004852      0.014890
      6.23836     -6.39542     -0.38035         0.022204     -0.011078      0.009417
      4.57036      1.52929      2.53361         0.053145      0.515724     -1.142773
      4.40009     -2.16310     -6.26302        -0.024479     -0.017443      0.013319
      7.57788      1.63725      5.77408         0.011856      0.012730     -0.013309
      7.40505     -2.06439     -3.00501        -0.028195      0.014909     -0.006248
      5.76847      5.87312     -0.10669        -0.000460      0.019120     -0.000486
      4.24234     -2.72107      0.38706        -0.000433      0.025772     -0.014125
      7.30333     -0.81883     -0.02068        -0.001904      0.005172     -0.009136
      1.53901     -0.52149      0.25810        -0.000292      0.004714     -0.009848
      5.93919     -4.76614      2.96173         0.024294     -0.022050     -0.002135
      7.46532      3.82806      2.46798        -0.069749     -0.065595     -0.015814
      4.51088     -4.34899     -2.95625         0.011643     -0.003206      0.001780
      6.03701      4.24521     -3.45000         0.008795     -0.075733      0.093916
 -----------------------------------------------------------------------------------
    total drift:                                0.005696      0.024770      0.007911
```

## Frequencies at the wave vectors that the supercell holds, in THz

(0.500, 0.500, 0.500): 1.33 1.61 1.80 1.90 2.03 2.24 2.45 2.66 2.73 2.89 2.95 3.02 3.12 3.42 3.54 3.58 3.72 3.88 4.05 4.19 4.28 4.33 4.55 4.72 4.76 4.85 5.11 5.19 5.30 5.46 5.62 5.76 5.88 6.06 6.28 6.49 6.50 6.70 7.00 7.16 7.25 7.30 7.82 8.10 8.19 8.69 9.35 9.40 9.48 9.68 9.76 10.07 10.11 10.21 10.29 10.49 10.67 10.81 10.86 10.88 11.01 11.11 11.26 11.30 11.42 11.68 11.75 11.79 11.89 11.92 12.06 12.27 12.30 12.52 12.68 12.85 13.58 13.75 22.22 22.55 22.63 23.40 23.56 23.97 24.36 24.61 25.10 25.50 26.08 26.88 27.14 27.27 27.58 28.09 28.35 28.92 29.65 29.69 30.36 30.46 30.67 31.04

Further known sources of error: the phonons' missing dipole–dipole term.
